# Searches of neighbouring compositions: MgHg2B12O21

DFT here is VASP in r²SCAN+rVV10. “The potential” is a learned interatomic potential.

Mg3HgB6O13, as DFT relaxed it:
Aem2; a 10.734, b 10.589, c 7.552, α 90.0, β 90.0, γ 90.0
Mg 4c 0.087 0.750 0.593
Mg 8d 0.249 0.089 0.411
Hg 4c 0.618 0.250 0.616
B 8d 0.124 0.125 0.752
B 4a 0.000 0.000 0.503
B 8d 0.627 0.125 0.238
B 4b 0.500 0.000 0.983
O 4c 0.889 0.250 0.335
O 8d 0.753 0.107 0.167
O 8d 0.971 0.111 0.113
O 8d 0.889 0.970 0.895
O 4c 0.221 0.250 0.277
O 4c 0.394 0.750 0.315
O 8d 0.461 0.111 0.588
O 8d 0.389 0.971 0.376
Mg has 4 O at 1.94–2.01 Å; Hg has 4 O at 2.12–2.28 Å; B has 4 O at 1.46–1.48 Å.

The relaxation of Mg3HgB6O13 on the coarser k-mesh, printed by the script:
step   energy/eV  volume/Å³  force/(eV/Å)  pressure/GPa  cycles
   1  -477.38094    427.022        0.3626         1.449       8
   2  -477.42053    429.201        0.0288         0.071      11

VASP's OSZICAR for Mg3HgB6O13, on the final 4×4×2 k-mesh:
       N       E                     dE             d eps       ncg     rms          rms(c)
DAV:   1    -0.477467863917E+03   -0.47747E+03   -0.80391E+00  6720   0.177E+01    0.248E+00
DAV:   2    -0.477432073922E+03    0.35790E-01   -0.29447E-01  7608   0.387E+00    0.141E+00
DAV:   3    -0.477429272106E+03    0.28018E-02   -0.76709E-02  7624   0.135E+00    0.543E-01
DAV:   4    -0.477429186041E+03    0.86065E-04   -0.86213E-03  7736   0.555E-01    0.264E-01
DAV:   5    -0.477429255633E+03   -0.69592E-04   -0.97174E-04  7368   0.172E-01    0.775E-02
DAV:   6    -0.477429268206E+03   -0.12573E-04   -0.16272E-04  7224   0.696E-02    0.399E-02
DAV:   7    -0.477429269902E+03   -0.16955E-05   -0.43103E-05  5528   0.459E-02
   1 F= -.47742927E+03 E0= -.47742927E+03  d E =-.740409E-17

Mg2Hg2B6O13, as DFT relaxed it:
C2; a 10.798, b 7.604, c 10.829, α 90.0, β 90.6, γ 90.0
Mg 4c 0.742 0.919 0.422
Mg 4c 0.423 0.587 0.747
Hg 4c 0.613 0.117 0.752
Hg 4c 0.250 0.887 0.887
B 4c 0.628 0.249 0.376
B 2b 0.500 0.493 0.500
B 2b 0.500 0.997 0.500
B 4c 0.622 0.746 0.625
B 4c 0.622 0.755 0.874
B 2a 0.500 0.008 0.000
B 2a 0.500 0.508 0.000
B 4c 0.629 0.258 0.127
O 4c 0.247 0.172 0.610
O 4c 0.598 0.819 0.748
O 4c 0.607 0.890 0.536
O 4c 0.389 0.332 0.747
O 4c 0.459 0.102 0.608
O 4c 0.389 0.386 0.529
O 4c 0.467 0.599 0.392
O 4c 0.284 0.751 0.715
O 4c 0.753 0.185 0.107
O 4c 0.110 0.904 0.037
O 4c 0.469 0.613 0.108
O 4c 0.393 0.903 0.039
O 4c 0.462 0.115 0.891
Mg has 4 O at 1.93–1.98 Å; Hg has 4 O at 2.16–2.27 Å; B has 4 O at 1.46–1.49 Å.

The relaxation of Mg2Hg2B6O13 on the coarser k-mesh, printed by the script:
step   energy/eV  volume/Å³  force/(eV/Å)  pressure/GPa  cycles
   1  -555.25262     441.65        0.4665         1.895       8
   2  -555.33103    444.518        0.0344         0.093      11

VASP's OSZICAR for Mg2Hg2B6O13, on the final 4×4×2 k-mesh:
       N       E                     dE             d eps       ncg     rms          rms(c)
DAV:   1    -0.555405777101E+03   -0.55541E+03   -0.87513E+00  7120   0.176E+01    0.289E+00
DAV:   2    -0.555344043829E+03    0.61733E-01   -0.38244E-01  8328   0.438E+00    0.160E+00
DAV:   3    -0.555340490782E+03    0.35530E-02   -0.84238E-02  8072   0.131E+00    0.718E-01
DAV:   4    -0.555341465547E+03   -0.97477E-03   -0.76357E-03  8352   0.579E-01    0.347E-01
DAV:   5    -0.555341761405E+03   -0.29586E-03   -0.12545E-03  8376   0.192E-01    0.780E-02
DAV:   6    -0.555341790838E+03   -0.29433E-04   -0.23711E-04  8400   0.816E-02    0.516E-02
DAV:   7    -0.555341798375E+03   -0.75367E-05   -0.11990E-05  4376   0.260E-02
   1 F= -.55534180E+03 E0= -.55534180E+03  d E =-.136947E-25

Mg3HgB4O10, as DFT relaxed it:
P-1; a 3.134, b 6.154, c 18.699, α 94.6, β 93.5, γ 92.3
Mg 2i 0.761 0.782 0.069
Mg 2i 0.318 0.066 0.189
Mg 2i 0.906 0.424 0.287
Hg 2i 0.232 0.721 0.433
B 2i 0.407 0.541 0.157
B 2i 0.841 0.954 0.322
B 2i 0.515 0.241 0.406
B 2i 0.731 0.251 0.068
O 2i 0.606 0.460 0.094
O 2i 0.712 0.045 0.388
O 2i 0.845 0.069 0.263
O 2i 0.365 0.414 0.212
O 2i 0.985 0.748 0.325
O 2i 0.289 0.749 0.152
O 2i 0.607 0.719 0.526
O 2i 0.792 0.096 0.116
O 2i 0.434 0.381 0.356
O 2i 0.772 0.220 0.997
Mg has 6 O at 1.98–2.22 Å; Hg has 2 O at 2.04–2.13 Å; B has 3 O at 1.34–1.42 Å.

The relaxation of Mg3HgB4O10 on the coarser k-mesh, printed by the script:
step   energy/eV  volume/Å³  force/(eV/Å)  pressure/GPa  cycles
   1  -387.71261    358.261         0.369         0.518       8
   2  -387.74569    357.907        0.1031         0.035      11
   3  -387.74996    358.489        0.0572        -0.067      11
   4  -387.75211    358.496        0.0149        -0.021      11

VASP's OSZICAR for Mg3HgB4O10, on the final 7×4×2 k-mesh:
       N       E                     dE             d eps       ncg     rms          rms(c)
DAV:   1    -0.387806439492E+03   -0.38781E+03   -0.57531E+00 11040   0.159E+01    0.231E+00
DAV:   2    -0.387765731666E+03    0.40708E-01   -0.21404E-01 12976   0.277E+00    0.127E+00
DAV:   3    -0.387762140601E+03    0.35911E-02   -0.56828E-02 12800   0.120E+00    0.490E-01
DAV:   4    -0.387761687243E+03    0.45336E-03   -0.62439E-03 13216   0.607E-01    0.203E-01
DAV:   5    -0.387761813835E+03   -0.12659E-03   -0.65510E-04 12424   0.151E-01    0.406E-02
DAV:   6    -0.387761836738E+03   -0.22903E-04   -0.11354E-04 12392   0.663E-02    0.355E-02
DAV:   7    -0.387761849152E+03   -0.12414E-04   -0.15123E-05  6904   0.231E-02    0.172E-02
DAV:   8    -0.387761851829E+03   -0.26764E-05   -0.69954E-06  6216   0.277E-02
   1 F= -.38776185E+03 E0= -.38776185E+03  d E =-.141814E-12

MgHg3B6O13, as DFT relaxed it:
Aem2; a 10.912, b 10.983, c 7.734, α 90.0, β 90.0, γ 90.0
Mg 4c 0.065 0.250 0.434
Hg 4c 0.607 0.750 0.394
Hg 8d 0.749 0.895 0.109
B 8d 0.625 0.874 0.752
B 4b 0.500 0.000 0.002
B 8d 0.124 0.875 0.247
B 4a 0.000 0.000 0.496
O 4c 0.397 0.250 0.688
O 8d 0.751 0.894 0.816
O 8d 0.460 0.895 0.398
O 8d 0.394 0.040 0.607
O 4c 0.790 0.750 0.287
O 4c 0.897 0.750 0.680
O 8d 0.963 0.893 0.891
O 8d 0.895 0.043 0.100
Mg has 4 O at 1.95–1.96 Å; Hg has 4 O at 2.16–2.27 Å; B has 4 O at 1.47–1.48 Å.

The relaxation of MgHg3B6O13 on the coarser k-mesh, printed by the script:
step   energy/eV  volume/Å³  force/(eV/Å)  pressure/GPa  cycles
   1  -632.66716     459.25         0.457         2.288       8
   2  -632.77462    463.043         0.066         0.065      11
   3   -632.7759     463.43        0.0048         0.019      13

VASP's OSZICAR for MgHg3B6O13, on the final 4×4×2 k-mesh:
       N       E                     dE             d eps       ncg     rms          rms(c)
DAV:   1    -0.632902657806E+03   -0.63290E+03   -0.93010E+00  7776   0.175E+01    0.328E+00
DAV:   2    -0.632792654747E+03    0.11000E+00   -0.47284E-01  9248   0.474E+00    0.176E+00
DAV:   3    -0.632788811575E+03    0.38432E-02   -0.79889E-02  8816   0.187E+00    0.949E-01
DAV:   4    -0.632790616238E+03   -0.18047E-02   -0.12497E-02  8984   0.584E-01    0.397E-01
DAV:   5    -0.632791096601E+03   -0.48036E-03   -0.38993E-03  8856   0.335E-01    0.153E-01
DAV:   6    -0.632791095551E+03    0.10500E-05   -0.34841E-04  8352   0.162E-01    0.670E-02
DAV:   7    -0.632791112870E+03   -0.17319E-04   -0.73588E-05  7152   0.460E-02    0.163E-02
DAV:   8    -0.632791117200E+03   -0.43304E-05   -0.12324E-05  4480   0.272E-02
   1 F= -.63279112E+03 E0= -.63279112E+03  d E =-.127817E-15

Mg2B2O5, as DFT relaxed it:
P-1; a 3.089, b 6.142, c 9.161, α 104.3, β 90.1, γ 92.2
Mg 2i 0.231 0.209 0.853
Mg 2i 0.735 0.374 0.603
B 2i 0.800 0.318 0.143
B 2i 0.834 0.880 0.669
O 2i 0.279 0.907 0.320
O 2i 0.236 0.305 0.447
O 2i 0.938 0.137 0.199
O 2i 0.272 0.725 0.006
O 2i 0.758 0.522 0.242
Mg has 6 O at 1.97–2.21 Å; B has 3 O at 1.34–1.43 Å.

The relaxation of Mg2B2O5 on the coarser k-mesh, printed by the script:
step   energy/eV  volume/Å³  force/(eV/Å)  pressure/GPa  cycles
   1  -155.12258    170.985        0.1139        -1.694       7
   2  -155.14025     168.16        0.0233         0.024       9
   3  -155.14077     168.26        0.0145         0.112       9

VASP's OSZICAR for Mg2B2O5, on the final 8×4×3 k-mesh:
       N       E                     dE             d eps       ncg     rms          rms(c)
DAV:   1    -0.155168385979E+03   -0.15517E+03   -0.24564E+00  8192   0.147E+01    0.122E+00
DAV:   2    -0.155141442292E+03    0.26944E-01   -0.11906E-01  9728   0.320E+00    0.629E-01
DAV:   3    -0.155140936010E+03    0.50628E-03   -0.31013E-02 10312   0.105E+00    0.342E-01
DAV:   4    -0.155141690260E+03   -0.75425E-03   -0.96053E-03 10000   0.971E-01    0.181E-01
DAV:   5    -0.155140837919E+03    0.85234E-03   -0.26584E-03 10000   0.434E-01    0.235E-02
DAV:   6    -0.155140873877E+03   -0.35959E-04   -0.24363E-04  9864   0.927E-02    0.169E-02
DAV:   7    -0.155140874403E+03   -0.52620E-06   -0.45867E-06  6296   0.300E-02
   1 F= -.15514087E+03 E0= -.15514087E+03  d E =-.268918E-19

HgO, as DFT relaxed it:
Pnma; a 6.643, b 5.510, c 3.526, α 90.0, β 90.0, γ 90.0
Hg 4c 0.615 0.750 0.749
O 4c 0.864 0.750 0.085
Hg has 2 O at 2.03–2.04 Å.

The relaxation of HgO on the coarser k-mesh, printed by the script:
step   energy/eV  volume/Å³  force/(eV/Å)  pressure/GPa  cycles
   1  -221.35669    133.957        0.0763        -1.792       9
   2  -221.37649    131.292        0.0732        -1.032      11
   3  -221.39059    128.233        0.0065         0.202      13
   4  -221.39096    128.588        0.0019         0.152      13
   5  -221.39083    129.062        0.0023        -0.042      12

VASP's OSZICAR for HgO, on the final 7×4×4 k-mesh:
       N       E                     dE             d eps       ncg     rms          rms(c)
DAV:   1    -0.221415066684E+03   -0.22142E+03   -0.15884E+00  6824   0.135E+01    0.219E+00
DAV:   2    -0.221392512918E+03    0.22554E-01   -0.14449E-01  8128   0.366E+00    0.125E+00
DAV:   3    -0.221391704587E+03    0.80833E-03   -0.10939E-02  7768   0.140E+00    0.513E-01
DAV:   4    -0.221391571836E+03    0.13275E-03   -0.11739E-03  7304   0.272E-01    0.102E-01
DAV:   5    -0.221391577739E+03   -0.59038E-05   -0.22545E-04  7704   0.161E-01    0.442E-02
DAV:   6    -0.221391578743E+03   -0.10038E-05   -0.20376E-05  5808   0.563E-02
   1 F= -.22139158E+03 E0= -.22139158E+03  d E =-.292904-116

Hg3B2O6, as DFT relaxed it:
R-3c; a 8.980, b 8.980, c 12.574, α 90.0, β 90.0, γ 120.0
Hg 18e 0.025 0.333 0.083
B 12c 0.333 0.667 0.781
O 36f 0.410 0.843 0.552
Hg has 2 O at 2.03 Å; B has 3 O at 1.37 Å.

The relaxation of Hg3B2O6 on the coarser k-mesh, printed by the script:
step   energy/eV  volume/Å³  force/(eV/Å)  pressure/GPa  cycles
   1  -422.30061    306.174        0.0598        -1.472       9
   2   -422.3358    300.803        0.0656        -0.885      11
   3  -422.35924    296.984        0.0429         -0.46      11
   4  -422.37146    293.659        0.0149        -0.095      10
   5  -422.37239    292.736        0.0029        -0.012      11

VASP's OSZICAR for Hg3B2O6, on the final 4×4×4 k-mesh:
       N       E                     dE             d eps       ncg     rms          rms(c)
DAV:   1    -0.422461781307E+03   -0.42246E+03   -0.45256E+00  4428   0.160E+01    0.314E+00
DAV:   2    -0.422370877629E+03    0.90904E-01   -0.34710E-01  5016   0.438E+00    0.144E+00
DAV:   3    -0.422371740471E+03   -0.86284E-03   -0.53120E-02  4984   0.129E+00    0.644E-01
DAV:   4    -0.422372676241E+03   -0.93577E-03   -0.63396E-03  4968   0.608E-01    0.291E-01
DAV:   5    -0.422372402410E+03    0.27383E-03   -0.13146E-03  5144   0.311E-01    0.135E-01
DAV:   6    -0.422372448688E+03   -0.46278E-04   -0.18433E-04  4480   0.674E-02    0.386E-02
DAV:   7    -0.422372447271E+03    0.14168E-05   -0.16599E-05  2736   0.487E-02
   1 F= -.42237245E+03 E0= -.42237245E+03  d E =-.805607E-76

The lowest states of the two searches for MgHg2B2O6, in the potential:
group  atoms  Å³/atom  meV/atom
P-1       11    10.82       0.0
P-1       11    10.83       0.0
P-1       22    10.78       1.6
P21/c     22    12.29       6.7
P21/c     22    12.28       6.7
C2/c      22    10.98       7.0
C2/c      22    10.98       7.0
P21/c     22    11.02       7.2
P21/c     22    11.01       7.2
Cc        22    11.72      10.7
Cc        22    11.72      10.7
P-1       22    11.90      11.6

The lowest of them:
P-1; a 5.038, b 5.062, c 5.877, α 68.8, β 69.2, γ 60.9
Mg 1a 0.000 0.000 0.000
Hg 2i 0.757 0.765 0.667
B 2i 0.398 0.391 0.766
O 2i 0.692 0.159 0.772
O 2i 0.173 0.325 0.738
O 2i 0.324 0.680 0.786
Mg has 6 O at 2.08–2.11 Å; Hg has 4 O at 2.14–2.45 Å; B has 3 O at 1.36–1.40 Å.

The lowest states of the two searches for Mg2HgB2O6, in the potential:
group  atoms  Å³/atom  meV/atom
P-1       22    10.85       0.0
P-1       22    10.85       0.0
P1        22    11.11       0.4
P1        22    10.90       4.8
P1        22    10.90       4.8
P1        11    10.91       4.8
P-1       11    11.40       6.5
P-1       11    11.39       6.5
P1        22    11.16       7.9
P1        22    11.10       9.5
P21/c     22    11.36      10.3
P1        22    10.92      13.5

The lowest of them:
P-1; a 5.796, b 5.985, c 7.197, α 76.7, β 81.5, γ 81.6
Mg 2i 0.404 0.264 0.482
Mg 2i 0.733 0.570 0.052
Hg 2i 0.124 0.899 0.226
B 2i 0.381 0.925 0.866
B 2i 0.920 0.372 0.362
O 2i 0.510 0.014 0.316
O 2i 0.596 0.293 0.027
O 2i 0.765 0.910 0.048
O 2i 0.044 0.245 0.512
O 2i 0.039 0.420 0.185
O 2i 0.683 0.448 0.386
Mg has 5 or 6 O at 1.99–2.33 Å; Hg has 2 O at 2.04–2.10 Å; B has 3 O at 1.34–1.40 Å.

The lowest states of the two searches for Mg3HgB4O10, in the potential:
group  atoms  Å³/atom  meV/atom
P-1       36     9.95       0.0
P-1       36     9.95       0.0
P1        36     9.91       7.1
P1        36     9.94       7.8
P-1       36     9.98       8.1
P1        36    10.05       8.2
P-1       36     9.98       8.2
C2        18    10.66       8.6
P1        36     9.93       8.9
P-1       18    10.65       9.0
P-1       36    10.01      10.7
P1        36    10.01      10.7

The lowest of them:
P-1; a 3.147, b 6.156, c 18.591, α 94.5, β 92.8, γ 92.1
Mg 2i 0.758 0.782 0.069
Mg 2i 0.308 0.066 0.190
Mg 2i 0.887 0.424 0.288
Hg 2i 0.227 0.721 0.433
B 2i 0.399 0.541 0.158
B 2i 0.825 0.955 0.323
B 2i 0.494 0.242 0.408
B 2i 0.727 0.251 0.069
O 2i 0.604 0.460 0.095
O 2i 0.693 0.047 0.390
O 2i 0.832 0.070 0.264
O 2i 0.351 0.414 0.213
O 2i 0.966 0.748 0.327
O 2i 0.283 0.749 0.152
O 2i 0.624 0.720 0.523
O 2i 0.785 0.096 0.116
O 2i 0.412 0.382 0.358
O 2i 0.770 0.220 0.997
Mg has 6 O at 1.98–2.23 Å; Hg has 2 O at 2.03–2.11 Å; B has 3 O at 1.34–1.42 Å.

The lowest states of the two searches for MgHg3B4O10, in the potential:
group  atoms  Å³/atom  meV/atom
P1        36    11.98       0.0
P-1       36    10.89       1.4
P-1       36    10.61       2.4
P-1       36    11.82       2.6
P1        18    12.77       4.0
P1        18    12.77       4.0
Cc        36    12.00       6.1
P-1       36    10.62       6.7
P1        36    12.02       7.2
P1        36    12.02       7.2
P1        36    12.73       8.1
P1        18    11.88       8.8

The lowest of them:
P1; a 3.351, b 6.661, c 19.565, α 81.0, β 89.9, γ 90.0
Mg 0.859 0.465 0.850
Mg 0.359 0.875 0.805
Hg 0.264 0.083 0.628
Hg 0.754 0.684 0.553
Hg 0.250 0.657 0.102
Hg 0.601 0.937 0.355
Hg 0.760 0.257 0.028
Hg 0.102 0.406 0.300
B 0.752 0.028 0.912
B 0.255 0.312 0.744
B 0.397 0.702 0.951
B 0.901 0.638 0.705
B 0.555 0.488 0.433
B 0.054 0.854 0.222
B 0.283 0.140 0.474
B 0.782 0.202 0.182
O 0.345 0.124 0.725
O 0.890 0.707 0.766
O 0.198 0.007 0.534
O 0.841 0.216 0.931
O 0.748 0.762 0.647
O 0.388 0.634 0.890
O 0.051 0.450 0.694
O 0.353 0.357 0.805
O 0.852 0.983 0.850
O 0.546 0.890 0.962
O 0.249 0.694 0.200
O 0.706 0.256 0.244
O 0.242 0.578 0.008
O 0.750 0.648 0.456
O 0.694 0.334 0.122
O 0.205 0.086 0.412
O 0.936 0.015 0.172
O 0.021 0.839 0.291
O 0.521 0.503 0.364
O 0.437 0.327 0.483
Mg has 6 O at 2.06–2.30 Å; Hg has 2 or 3 O at 1.97–2.46 Å; B has 3 O at 1.32–1.41 Å.

The lowest states of the two searches for Mg3HgB6O13, in the potential:
group  atoms  Å³/atom  meV/atom
Aem2      46     9.28       0.0
P1        46     9.28       0.6
P1        46     9.28       0.6
Ama2      46     9.29       0.9
Ama2      46     9.29       0.9
R3m       23     9.28       1.2
R3m       23     9.28       1.2
Cmc21     46     9.29       1.5
Amm2      46     9.30       7.8
Amm2      46     9.30       7.8
P1        46     9.31       8.7
P1        46     9.31       8.7

The lowest of them:
Aem2; a 10.709, b 10.580, c 7.538, α 90.0, β 90.0, γ 90.0
Mg 4c 0.087 0.750 0.593
Mg 8d 0.249 0.089 0.411
Hg 4c 0.616 0.250 0.614
B 8d 0.124 0.125 0.751
B 4a 0.000 0.000 0.502
B 8d 0.627 0.125 0.239
B 4b 0.500 0.000 0.985
O 4c 0.890 0.250 0.334
O 8d 0.753 0.107 0.167
O 8d 0.970 0.111 0.112
O 8d 0.889 0.970 0.894
O 4c 0.224 0.250 0.274
O 4c 0.393 0.750 0.316
O 8d 0.462 0.111 0.590
O 8d 0.389 0.971 0.377
Mg has 4 O at 1.93–2.01 Å; Hg has 4 O at 2.10–2.25 Å; B has 4 O at 1.46–1.48 Å.

The lowest states of the two searches for Mg2Hg2B6O13, in the potential:
group  atoms  Å³/atom  meV/atom
C2        46     9.60       0.0
C2        46     9.60       0.0
Pc        46     9.60       0.2
Pc        46     9.60       0.2
P1        46     9.60       0.6
P1        46     9.60       0.7
Cc        46     9.60       0.9
Cc        46     9.60       0.9
Fmm2      23     9.60       1.1
Fmm2      23     9.60       1.1
Cc        46     9.60       1.4
Cm        46     9.64       8.2

The lowest of them:
C2; a 10.770, b 7.596, c 10.797, α 90.0, β 90.4, γ 90.0
Mg 4c 0.743 0.918 0.421
Mg 4c 0.422 0.587 0.748
Hg 4c 0.611 0.113 0.750
Hg 4c 0.252 0.891 0.889
B 4c 0.628 0.249 0.376
B 2b 0.500 0.493 0.500
B 2b 0.500 0.997 0.500
B 4c 0.622 0.746 0.625
B 4c 0.622 0.755 0.874
B 2a 0.500 0.009 0.000
B 2a 0.500 0.507 0.000
B 4c 0.628 0.258 0.127
O 4c 0.247 0.172 0.609
O 4c 0.599 0.820 0.748
O 4c 0.608 0.889 0.535
O 4c 0.389 0.332 0.747
O 4c 0.460 0.102 0.608
O 4c 0.389 0.387 0.529
O 4c 0.467 0.600 0.392
O 4c 0.281 0.751 0.719
O 4c 0.753 0.185 0.107
O 4c 0.110 0.903 0.037
O 4c 0.469 0.613 0.109
O 4c 0.393 0.903 0.039
O 4c 0.462 0.115 0.891
Mg has 4 O at 1.93–1.99 Å; Hg has 4 O at 2.14–2.23 Å; B has 4 O at 1.46–1.48 Å.

The lowest states of the two searches for MgHg3B6O13, in the potential:
group  atoms  Å³/atom  meV/atom
Aem2      46     9.98       0.0
Aem2      46     9.98       0.0
P1        46     9.98       0.3
P1        46     9.98       0.3
Ama2      46     9.99       0.6
Ama2      46     9.99       0.6
R3m       23     9.98       0.7
R3m       23     9.98       0.7
Cmc21     46     9.98       0.8
Amm2      46    10.06      10.7
Amm2      46    10.06      10.7
P1        46    10.06      11.6

The lowest of them:
Aem2; a 10.873, b 10.953, c 7.713, α 90.0, β 90.0, γ 90.0
Mg 4c 0.069 0.250 0.430
Hg 4c 0.604 0.750 0.399
Hg 8d 0.750 0.897 0.107
B 8d 0.625 0.874 0.753
B 4b 0.500 0.000 0.004
B 8d 0.123 0.874 0.247
B 4a 0.000 0.000 0.495
O 4c 0.398 0.250 0.688
O 8d 0.752 0.893 0.818
O 8d 0.460 0.894 0.399
O 8d 0.394 0.040 0.608
O 4c 0.784 0.750 0.283
O 4c 0.898 0.750 0.678
O 8d 0.964 0.893 0.890
O 8d 0.894 0.042 0.099
Mg has 4 O at 1.95–1.96 Å; Hg has 4 O at 2.14–2.23 Å; B has 4 O at 1.47–1.48 Å.

The lowest states of the two searches for MgHg3B8O16, in the potential:
group  atoms  Å³/atom  meV/atom
P-1       56     9.38       0.0
P2        28     9.39       1.2
C2/c      56     9.38       1.8
P1        56    10.07       2.1
C2        56     9.40       2.2
P-1       56     9.38       2.8
P-1       56     9.38       2.8
P1        56     9.40       3.0
P1        56     9.46       3.1
P-1       56     9.38       3.2
P-1       56     9.39       3.3
P1        56     9.40       3.5

The lowest of them:
P-1; a 6.595, b 7.908, c 10.851, α 69.5, β 84.4, γ 82.9
Mg 2i 0.950 0.934 0.200
Hg 2i 0.167 0.171 0.469
Hg 2i 0.386 0.407 0.710
Hg 2i 0.664 0.651 0.969
B 2i 0.875 0.460 0.786
B 2i 0.380 0.800 0.706
B 2i 0.100 0.702 0.797
B 2i 0.628 0.204 0.530
B 2i 0.144 0.633 0.406
B 2i 0.382 0.982 0.272
B 2i 0.122 0.733 0.024
B 2i 0.648 0.041 0.959
O 2i 0.988 0.706 0.147
O 2i 0.231 0.547 0.322
O 2i 0.049 0.282 0.611
O 2i 0.959 0.631 0.740
O 2i 0.242 0.961 0.392
O 2i 0.466 0.805 0.578
O 2i 0.319 0.610 0.793
O 2i 0.736 0.363 0.497
O 2i 0.165 0.883 0.711
O 2i 0.020 0.704 0.924
O 2i 0.478 0.185 0.651
O 2i 0.731 0.044 0.829
O 2i 0.567 0.863 0.044
O 2i 0.481 0.143 0.226
O 2i 0.727 0.426 0.907
O 2i 0.205 0.909 0.974
Mg has 5 O at 2.05–2.16 Å; Hg has 3 or 4 O at 2.07–2.48 Å; B has 3 or 4 O at 1.36–1.55 Å.
